# Excerpts of the magnetic runs: NiH2BrN (part 1 of 4)

The nominal charges in NiH2BrN are Ni +2, H +1, Br -1 and N -3.

Starting structure, polymorph S2, as r²SCAN+rVV10 relaxed it
atoms  volume (Å³ an atom)
20     12.470

Our DFT code, linear response in r²SCAN+U, polymorph S2, in a first state, with U in = Ni 4.0 eV, cell repeated 2×2×1
Crystal: 80 atoms, lattice volume = 997.619 Å³
Ni (atom 12 and its equivalents): n₀ = 8.6473, χ₀ = -0.1803 eV⁻¹, χ = -0.0734 eV⁻¹, U = 8.073 eV
Ni (atom 13 and its equivalents): n₀ = 8.6472, χ₀ = -0.1803 eV⁻¹, χ = -0.0734 eV⁻¹, U = 8.073 eV
Ni (atom 14 and its equivalents): n₀ = 8.3150, χ₀ = -0.1060 eV⁻¹, χ = -0.0734 eV⁻¹, U = 4.181 eV
Ni (atom 15 and its equivalents): n₀ = 8.3148, χ₀ = -0.1060 eV⁻¹, χ = -0.0734 eV⁻¹, U = 4.180 eV

Our DFT code, linear response in r²SCAN+U, polymorph S2, in the lowest state of an earlier search, with U in = Ni 6.13 eV, cell repeated 2×2×1
Crystal: 80 atoms, lattice volume = 997.619 Å³
Ni (atom 12 and its equivalents): n₀ = 8.5730, χ₀ = -0.1573 eV⁻¹, χ = -0.0775 eV⁻¹, U = 6.540 eV
Ni (atom 13 and its equivalents): n₀ = 8.5729, χ₀ = -0.1573 eV⁻¹, χ = -0.0775 eV⁻¹, U = 6.540 eV
Ni (atom 14 and its equivalents): n₀ = 8.2543, χ₀ = -0.0797 eV⁻¹, χ = -0.0603 eV⁻¹, U = 4.030 eV
Ni (atom 15 and its equivalents): n₀ = 8.2540, χ₀ = -0.0797 eV⁻¹, χ = -0.0603 eV⁻¹, U = 4.029 eV

Our DFT code, linear response in r²SCAN+U, polymorph S2, in the lowest state of the search below, with U in = Ni 5.28 eV, cell repeated 2×2×1
Crystal: 80 atoms, lattice volume = 997.619 Å³
Ni (atom 12 and its equivalents): n₀ = 8.5999, χ₀ = -0.1659 eV⁻¹, χ = -0.0778 eV⁻¹, U = 6.820 eV
Ni (atom 13 and its equivalents): n₀ = 8.5998, χ₀ = -0.1659 eV⁻¹, χ = -0.0778 eV⁻¹, U = 6.820 eV
Ni (atom 14 and its equivalents): n₀ = 8.2778, χ₀ = -0.0896 eV⁻¹, χ = -0.0655 eV⁻¹, U = 4.090 eV
Ni (atom 15 and its equivalents): n₀ = 8.2776, χ₀ = -0.0895 eV⁻¹, χ = -0.0655 eV⁻¹, U = 4.089 eV

U by element, polymorph S2. The U used comes from the state before the last search, as the mean over that element's sites, and the last column is how far it moves when recalculated in that search's lowest state
element  U used (eV)  from             change (eV)
Ni       5.28         linear response  0.17

Occupation-matrix control in r²SCAN+U, polymorph S2, Ni with 8 electrons: 12 of 12 starts converged (the shell has 10 high-spin fillings), and the lowest 10 are listed. Heights are counted from the state that the search began with, which lies below them all
start                               above lowest (eV an ion)  gap (eV)  moments (μB)
↑ z2 xz yz x2-y2 xy, ↓ z2 xz xy     0.2083                    0.95      Ni |m| 1.56 to 1.64 Br |m| 0.09 to 0.10
↑ z2 xz yz x2-y2 xy, ↓ z2 yz xy     0.2083                    0.95      Ni |m| 1.56 to 1.64 Br |m| 0.09 to 0.10
↑ z2 xz yz x2-y2 xy, ↓ xz x2-y2 xy  0.2083                    0.96      Ni |m| 1.56 to 1.64 Br |m| 0.09 to 0.10
↑ z2 xz yz x2-y2 xy, ↓ xz yz x2-y2  0.2083                    0.95      Ni |m| 1.56 to 1.64 Br |m| 0.09 to 0.10
↑ z2 xz yz x2-y2 xy, ↓ yz x2-y2 xy  0.2083                    0.95      Ni |m| 1.56 to 1.64 Br |m| 0.09 to 0.10
↑ z2 xz yz x2-y2 xy, ↓ z2 xz x2-y2  0.2083                    0.96      Ni |m| 1.56 to 1.64 Br |m| 0.09 to 0.10
↑ z2 xz yz x2-y2 xy, ↓ z2 x2-y2 xy  0.2083                    0.95      Ni |m| 1.56 to 1.64 Br |m| 0.09 to 0.10
↑ z2 xz yz x2-y2 xy, ↓ z2 yz x2-y2  0.2083                    0.95      Ni |m| 1.56 to 1.64 Br |m| 0.09 to 0.10
↑ z2 xz yz x2-y2 xy, ↓ xz yz xy     0.2084                    0.96      Ni |m| 1.56 to 1.64 Br |m| 0.09 to 0.10
↑ z2 xz yz x2-y2 xy, ↓ z2 xz yz     0.6043                    1.24      Ni |m| 1.49 to 1.65 Br |m| 0.09 to 0.12

Our DFT code, U-ramping in r²SCAN+U, polymorph S2 (some columns)
ramp step   1: up U = 0.0000 eV  F+E_penalty+E_count = -36226.65303172 eV  (n_scf = 27, accepted)
ramp step   2: up U = 0.2500 eV  F+E_penalty+E_count = -36226.36677982 eV  (n_scf = 14, accepted)
ramp step   3: up U = 0.5000 eV  F+E_penalty+E_count = -36226.08440535 eV  (n_scf = 15, accepted)
ramp step   4: up U = 1.0000 eV  F+E_penalty+E_count = -36225.53070727 eV  (n_scf = 17, accepted)
ramp step   5: up U = 1.5000 eV  F+E_penalty+E_count = -36224.99095627 eV  (n_scf = 20, accepted)
ramp step   6: up U = 2.2500 eV  F+E_penalty+E_count = -36224.20588869 eV  (n_scf = 26, accepted)
ramp step   7: up U = 3.0000 eV  F+E_penalty+E_count = -36223.44874117 eV  (n_scf = 32, accepted)
ramp step   8: up U = 3.7500 eV  F+E_penalty+E_count = -36222.71752343 eV  (n_scf = 36, accepted)
ramp step   9: up U = 4.5000 eV  F+E_penalty+E_count = -36222.01214244 eV  (n_scf = 37, accepted)
ramp step  10: up U = 5.2500 eV  F+E_penalty+E_count = -36221.33119560 eV  (n_scf = 52, accepted)
ramp step  11: up U = 5.2800 eV  F+E_penalty+E_count = -36221.30445940 eV  (n_scf = 26, accepted)

The routes to the ground state at that U, polymorph S2. Each is named for its start, which the run is free to leave. The fillings tried have the nominal charge's count of electrons, or one within an electron of it. Where none of them beat the state that the search began with, an element's lowest filling is that state's
route                          E (eV)        gap (eV)  moments (μB)
lowest of all                  -36221.32868  3.308     Ni +0.01,+0.01,+1.64,+1.64
each element's lowest filling  -36221.32868  3.308     Ni +0.01,+0.01,+1.64,+1.64
Our code's search              -36221.30445  3.324     Ni +0.01,+0.01,+1.64,+1.64
U-ramping                      -36221.30446  3.324     Ni +0.01,+0.01,+1.64,+1.64

Unlike fillings after relaxation of the cell and atoms in r²SCAN+U+D4, polymorph S2. The spin orders are calculated on filling 1
state      atoms  volume (Å³ an atom)  space group  E (eV)        gap (eV)  moments (μB)
filling 1  20     13.037               P2_1         -36222.90608  3.303     Ni +0.02,+0.02,+1.66,+1.66
filling 2  20     13.363               P2_1         -36223.88358  2.772     Ni +1.68,+1.68,+1.66,+1.66

The same in HSE06+D4, polymorph S2
state      E (eV)        gap (eV)  moments (μB)
filling 2  -36165.79981  2.864     Ni +1.62,+1.62,+1.60,+1.60 Br +0.12,+0.13,+0.13,+0.12
filling 1  -36165.94506  3.537     Ni +0.02,+0.02,+1.60,+1.60 Br +0.11,+0.08,+0.08,+0.11

The primitive cell to which the supercells and wavevectors below refer, and its spins, polymorph S2
a =   3.8044  -0.0056  -0.0014  (Å; length 3.804)
b =   0.0113   6.2096   0.0009  (Å; length 6.210)
c =   0.0073   1.6541  11.0377  (Å; length 11.161)
element  fractional position   moment (μB)
Ni       0.7911 0.6163 0.3593  +1.66
Ni       0.2912 0.3450 0.6298  +1.66

Collinear spin orders in r²SCAN+U, polymorph S2: the lowest 14 of 26, each against parallel spins in its own supercell (rows of the matrix on the primitive cell)
supercell    spins     above parallel (meV a primitive cell)  gap (eV)
100/011/002  uudd      -3.506                                 3.27
100/020/001  uudd      -3.471                                 3.28
100/010/002  uudd      -2.311                                 3.29
100/013/004  uududdud  -0.568                                 3.27
100/011/004  uuduuddd  -0.568                                 3.27
100/011/004  uuuddudd  -0.482                                 3.27
100/013/004  uuuddddu  -0.467                                 3.26
110/021/002  uuuddudd  0.215                                  3.33
110/021/002  uuuudddd  0.221                                  3.30
100/020/001  uddu      1.343                                  3.31
100/011/002  uddu      1.383                                  3.28
300/010/001  uududd    1.991                                  3.32
101/010/003  uududd    2.009                                  3.32
100/010/002  uddu      2.377                                  3.33

The order that is called the lowest from here on, polymorph S2
uudd in 100/011/002

Heisenberg fit, E = −Σ J s·s′ over pairs of unit spins within 9.5 Å, polymorph S2: 26 orders, rms energy 3.005 meV, rms miss of an order that is left out 0.689 meV
pair   distance (Å)  pairs a cell  J (meV)         error (meV)
Ni–Ni  3.75–3.75     2             0.994           0.118
Ni–Ni  3.80–3.80     2             1.455           0.117
Ni–Ni  6.10–6.10     2             -0.149          0.100
Ni–Ni  6.21–6.21     2             -0.140          0.100
Ni–Ni  6.56–6.56     2             -0.152          0.099
Ni–Ni  7.28–7.28     4             -0.228          0.053
Ni–Ni  7.61–7.61     2             -0.227          0.087
Ni–Ni  8.13–8.14     2             not determined
Ni–Ni  8.24–8.25     2             not determined
Ni–Ni  8.76–8.76     2             not determined
Ni–Ni  8.91–8.91     2             not determined

Our DFT code, HSE06, polymorph S2, the lowest order, run in supercell 100/011/002
Crystal: 40 atoms, lattice volume = 521.498 Å³
Magnetization: 0.0000 μB (128.0000 up, 128.0000 down)
Absolute magnetization: 10.3174 μB (∫|ρ↑−ρ↓|, with the PAW one-centre terms)
E sigma→0 (E₀):  -72326.192813 eV

Our DFT code, HSE06, polymorph S2, a rival (uu in 100/010/001), run in supercell 100/011/002
Crystal: 40 atoms, lattice volume = 521.498 Å³
Magnetization: 8.0000 μB (132.0000 up, 124.0000 down)
Absolute magnetization: 10.3263 μB (∫|ρ↑−ρ↓|, with the PAW one-centre terms)
E sigma→0 (E₀):  -72326.184722 eV

That rival above the lowest order, polymorph S2. It is the closest among the orders that fit one supercell with the lowest, kept their moments before the hybrid and differ from it in the fitted pairs' alignments. The hybrid's difference is rounded to a hundredth of a meV
functional  meV a primitive cell
r²SCAN+U    3.506
HSE06       4.050
other orders that lie below that rival in r²SCAN+U and weren't run in HSE06: 6, the nearest within 0.035 meV of the lowest

Classical Monte Carlo on the fitted couplings, without anisotropy, polymorph S2. Those that aren't determined keep the damped fit's own values. The order parameter m is the root of the spins' share in their strongest wavevector, and the other columns are the largest cell's. χ is from the net moment's mean square with nothing subtracted, so in a cell with a net moment it grows with the cell
T (K)  m, 480 spins  m, 896 spins  m, 3840 spins  C (k_B a spin)  χ (μB/T a spin)  net moment / saturation  wavevector
2.21   0.872         0.905         0.908          1.00            0.033            0.005                    0 0.5 0.5
2.94   0.848         0.866         0.850          0.90            0.0315           0.006                    0 0.5 0.5
3.9    0.810         0.820         0.828          0.99            0.0306           0.006                    0 0.5 0.5
5      0.745         0.769         0.786          1.19            0.0355           0.008                    0 0.5 0.5
6.39   0.664         0.728         0.648          1.19            0.0313           0.008                    0 0.5 0.5
8.48   0.615         0.615         0.500          1.06            0.0339           0.010                    0 0.5 0.375
10.5   0.552         0.533         0.435          1.60            0.0374           0.012                    0 0.5 0.375
13.9   0.401         0.316         0.198          2.05            0.0365           0.014                    0 0.5 0.375
18.5   0.215         0.172         0.096          0.74            0.039            0.016                    0 0.5 0.125
22.8   0.182         0.141         0.077          0.44            0.0351           0.017                    0 0.5 0.125
30.3   0.161         0.123         0.066          0.16            0.0273           0.017                    0 0.417 0.875

Peaks in that Monte Carlo, polymorph S2
spins  peak of m's variance (K)  maximum of smoothed C (K)  its height (k_B a spin)
480    6.88                      13.9                       1.87
896    7.02                      12.1                       1.66
3840   7.02                      13                         1.89
peak of m's variance for 8 sets of couplings drawn from the fit's errors, each cooled through half as many temperatures, 480 spins (K): 10.05, 5.43, 9.45, 5.61, 13.43, 14.54, 15.32, 4.63
their standard deviation (K): 4.3
m at the lowest temperature (0.577 K), from the smallest cell to the largest: 0.972, 0.976, 0.977
the largest cell's strongest wavevector at the 38 temperatures below the peak: 0 0.5 0.5 at 38
its highest m there: 0.977

The lowest order after its own relaxation in r²SCAN+U+D4, polymorph S2. A supercell has its own k-mesh, so this energy doesn't compare with the primitive cell's
state         atoms  volume (Å³ an atom)  space group  E (eV)        gap (eV)  moments (μB)
lowest order  40     13.037               P2_1         -72445.81964  3.301     Ni +0.01,+0.01,+1.66,+1.66,+0.01,+0.01,-1.66,-1.66



Our DFT code, the lowest of the runs with spin–orbit coupling, polymorph S2. Fully relativistic potentials give this energy a zero of its own.
  R²SCAN+U gives a shell that isn't half full too little orbital moment, in an f shell by several times, so its orbital and total
  moments here are unreliable
Magnetization: |M| = 0.0000 μB,  M = (+0.0000, +0.0000, -0.0000) μB
E sigma→0 (E₀):  -72403.376081 eV
--- Hubbard shell moments (per corrected site; Tr N in electrons; μ in μ_B) ---
  shell 0 (Ni): Tr N=8.5208  μ_S=(-0.0011, -0.0073, -0.0076)  μ_L=(-0.0136, -0.0006, -0.0375)  μ=(-0.0148, -0.0079, -0.0451)
  shell 1 (Ni): Tr N=8.5208  μ_S=(+0.0011, -0.0073, -0.0075)  μ_L=(+0.0136, -0.0005, -0.0376)  μ=(+0.0148, -0.0078, -0.0451)
  shell 2 (Ni): Tr N=8.2619  μ_S=(-0.0000, +1.2112, +1.2112)  μ_L=(+0.0001, +0.0609, +0.0570)  μ=(+0.0001, +1.2721, +1.2682)
  shell 3 (Ni): Tr N=8.2619  μ_S=(+0.0000, +1.2112, +1.2112)  μ_L=(-0.0001, +0.0609, +0.0570)  μ=(-0.0001, +1.2721, +1.2682)
  shell 4 (Ni): Tr N=8.5208  μ_S=(+0.0011, +0.0073, +0.0076)  μ_L=(+0.0136, +0.0006, +0.0375)  μ=(+0.0148, +0.0079, +0.0451)
  (the other shells' lines are left out)

Our DFT code, high-frequency dielectric tensor by linear response in HSE06, polymorph S2, and the hybrid's share of exact exchange
  3.856   -0.001   -0.001
 -0.001    3.410   -0.335
 -0.001   -0.335    4.000
3 / trace = 3 / 11.266 = 0.266
Our DFT code warned that the k-mesh looks too coarse for this response.

On the structure relaxed in r2SCAN+EpsX+D4, polymorph S2 (40 atoms, P2_1, 12.729 Å³ an atom). The gaps are between the points of a coarse k-mesh, and so are upper limits
method and order                E (eV)        gap (eV)  net moment (μB)  moments (μB)
r2SCAN+EpsX+D4, lowest order    -72433.6572   5.409     0.0              Ni +0.02,+0.02,+1.65,+1.65,+0.02,+0.02,-1.65,-1.65
r2SCAN+EpsX+D4, parallel spins  -72433.64742  5.324     8.0              Ni +0.02,+0.02,+1.65,+1.65,+0.02,+0.02,+1.65,+1.65
HSE06+D4, lowest order          -72332.09348  3.602     0.0              Ni +0.02,+0.02,+1.59,+1.59,+0.01,+0.01,-1.59,-1.59 Br +0.11,+0.08,+0.08,+0.11,-0.11,-0.09,-0.09,-0.11

The lowest order's own cell after that relaxation, and its moments over 0.3 μB, polymorph S2
a =  -3.7831   0.0059   0.0014  (Å; length 3.783)
b =   0.0035   4.5171 -10.9238  (Å; length 11.821)
c =  -0.0211 -12.3189  -0.0036  (Å; length 12.319)
element  fractional position   moment (μB)
Ni       0.2128 0.6407 0.0120  +1.65
Ni       0.7127 0.3702 0.0128  +1.65
Ni       0.2127 0.6408 0.5121  -1.65
Ni       0.7126 0.3701 0.5127  -1.65

Starting structure, polymorph S4, as r²SCAN+rVV10 relaxed it
atoms  volume (Å³ an atom)
20     12.664

Our DFT code, linear response in r²SCAN+U, polymorph S4, in a first state, with U in = Ni 4.0 eV, cell repeated 2×1×1
Crystal: 40 atoms, lattice volume = 506.556 Å³
Ni (atom 12 and its equivalents): n₀ = 8.6474, χ₀ = -0.1675 eV⁻¹, χ = -0.0710 eV⁻¹, U = 8.108 eV
Ni (atom 14 and its equivalents): n₀ = 8.3178, χ₀ = -0.1084 eV⁻¹, χ = -0.0747 eV⁻¹, U = 4.162 eV

Our DFT code, linear response in r²SCAN+U, polymorph S4, in the lowest state of an earlier search, with U in = Ni 6.13 eV, cell repeated 2×1×1
Crystal: 40 atoms, lattice volume = 506.556 Å³
Ni (atom 12 and its equivalents): n₀ = 8.5866, χ₀ = -0.1506 eV⁻¹, χ = -0.0747 eV⁻¹, U = 6.742 eV
Ni (atom 14 and its equivalents): n₀ = 8.2556, χ₀ = -0.0811 eV⁻¹, χ = -0.0612 eV⁻¹, U = 4.014 eV

Our DFT code, linear response in r²SCAN+U, polymorph S4, in the lowest state of the search below, with U in = Ni 5.38 eV, cell repeated 2×1×1
Crystal: 40 atoms, lattice volume = 506.556 Å³
Ni (atom 12 and its equivalents): n₀ = 8.6074, χ₀ = -0.1564 eV⁻¹, χ = -0.0747 eV⁻¹, U = 6.997 eV
Ni (atom 14 and its equivalents): n₀ = 8.2769, χ₀ = -0.0901 eV⁻¹, χ = -0.0659 eV⁻¹, U = 4.065 eV

U by element, polymorph S4. The U used comes from the state before the last search, as the mean over that element's sites, and the last column is how far it moves when recalculated in that search's lowest state
element  U used (eV)  from             change (eV)
Ni       5.38         linear response  0.15

Occupation-matrix control in r²SCAN+U, polymorph S4, Ni with 8 electrons: 12 of 12 starts converged (the shell has 10 high-spin fillings), and the lowest 10 are listed. Heights are counted from the state that the search began with, which lies below them all
start                               above lowest (eV an ion)  gap (eV)  moments (μB)
↑ z2 xz yz x2-y2 xy, ↓ xz yz xy     0.2561                    0.80      Ni |m| 1.56 to 1.65 Br |m| 0.08 to 0.10
↑ z2 xz yz x2-y2 xy, ↓ z2 xz xy     0.2561                    0.80      Ni |m| 1.56 to 1.65 Br |m| 0.08 to 0.10
↑ z2 xz yz x2-y2 xy, ↓ z2 yz xy     0.2561                    0.80      Ni |m| 1.56 to 1.65 Br |m| 0.08 to 0.10
↑ z2 xz yz x2-y2 xy, ↓ xz yz x2-y2  0.2561                    0.80      Ni |m| 1.56 to 1.65 Br |m| 0.08 to 0.10
↑ z2 xz yz x2-y2 xy, ↓ xz x2-y2 xy  0.2561                    0.80      Ni |m| 1.56 to 1.65 Br |m| 0.08 to 0.10
↑ z2 xz yz x2-y2 xy, ↓ yz x2-y2 xy  0.2561                    0.80      Ni |m| 1.56 to 1.65 Br |m| 0.08 to 0.10
↑ z2 xz yz x2-y2 xy, ↓ z2 yz x2-y2  0.2561                    0.80      Ni |m| 1.56 to 1.65 Br |m| 0.08 to 0.10
↑ z2 xz yz x2-y2 xy, ↓ z2 x2-y2 xy  0.2561                    0.80      Ni |m| 1.56 to 1.65 Br |m| 0.08 to 0.10
↑ z2 xz yz x2-y2 xy, ↓ z2 xz x2-y2  0.3114                    1.65      Ni |m| 1.58 to 1.65 Br |m| 0.08 to 0.10
↑ z2 xz yz x2-y2 xy, ↓ z2 xz yz     0.5895                    1.47      Ni |m| 1.49 to 1.65 Br |m| 0.09 to 0.12

Our DFT code, U-ramping in r²SCAN+U, polymorph S4 (some columns)
ramp step   1: up U = 0.0000 eV  F+E_penalty+E_count = -36226.64270535 eV  (n_scf = 26, accepted)
ramp step   2: up U = 0.2500 eV  F+E_penalty+E_count = -36226.36296814 eV  (n_scf = 13, accepted)
ramp step   3: up U = 0.5000 eV  F+E_penalty+E_count = -36226.08684942 eV  (n_scf = 14, accepted)
ramp step   4: up U = 1.0000 eV  F+E_penalty+E_count = -36225.54490088 eV  (n_scf = 17, accepted)
ramp step   5: up U = 1.5000 eV  F+E_penalty+E_count = -36225.01592302 eV  (n_scf = 19, accepted)
ramp step   6: up U = 2.2500 eV  F+E_penalty+E_count = -36224.24531952 eV  (n_scf = 21, accepted)
ramp step   7: up U = 3.0000 eV  F+E_penalty+E_count = -36223.50075091 eV  (n_scf = 25, accepted)
ramp step   8: up U = 3.7500 eV  F+E_penalty+E_count = — eV  (n_scf = 90, rejected: unconverged)
ramp step   9: up U = 3.3750 eV  F+E_penalty+E_count = -36223.13792127 eV  (n_scf = 28, accepted)
ramp step  10: up U = 3.7500 eV  F+E_penalty+E_count = -36222.78166221 eV  (n_scf = 31, accepted)
ramp step  11: up U = 4.5000 eV  F+E_penalty+E_count = -36222.09084523 eV  (n_scf = 31, accepted)
ramp step  12: up U = 5.2500 eV  F+E_penalty+E_count = -36221.42927187 eV  (n_scf = 27, accepted)
ramp step  13: up U = 5.3800 eV  F+E_penalty+E_count = -36221.31754846 eV  (n_scf = 19, accepted)

The routes to the ground state at that U, polymorph S4. Each is named for its start, which the run is free to leave. The fillings tried have the nominal charge's count of electrons, or one within an electron of it. Where none of them beat the state that the search began with, an element's lowest filling is that state's
route                          E (eV)        gap (eV)  moments (μB)
lowest of all                  -36221.31755  3.253     Ni +0.00,+0.00,+1.65,+1.65
each element's lowest filling  -36221.31474  3.277     Ni +0.01,+0.01,+1.65,+1.65
Our code's search              -36221.29832  3.251     Ni +0.00,+0.00,+1.65,+1.65
U-ramping                      -36221.31755  3.253     Ni +0.00,+0.00,+1.65,+1.65

Unlike fillings after relaxation of the cell and atoms in r²SCAN+U+D4, polymorph S4. The spin orders are calculated on filling 1
state      atoms  volume (Å³ an atom)  space group  E (eV)        gap (eV)  moments (μB)
filling 1  20     13.206               P-1          -36222.81668  3.179     Ni -0.01,-0.01,+1.66,+1.66
filling 2  20     13.469               P-1          -36223.65274  2.593     Ni +1.67,+1.67,+1.66,+1.66 Br +0.08,+0.10,+0.10,+0.08

The same in HSE06+D4, polymorph S4
state      E (eV)        gap (eV)  moments (μB)
filling 2  -36165.62027  2.749     Ni +1.61,+1.61,+1.60,+1.60 Br +0.11,+0.14,+0.14,+0.11
filling 1  -36165.96147  3.392     Ni -0.01,-0.01,+1.60,+1.60 Br +0.11,+0.09,+0.09,+0.11

The primitive cell to which the supercells and wavevectors below refer, and its spins, polymorph S4
a =   3.7717   0.0056  -0.0947  (Å; length 3.773)
b =   1.5213   7.4889  -0.0735  (Å; length 7.642)
c =   1.1824  -0.1276   9.3244  (Å; length 9.400)
element  fractional position   moment (μB)
Ni       0.2838 0.3472 0.1237  +1.66
Ni       0.7175 0.6534 0.8759  +1.66

Collinear spin orders in r²SCAN+U, polymorph S4: the lowest 14 of 28, each against parallel spins in its own supercell (rows of the matrix on the primitive cell)
supercell    spins     above parallel (meV a primitive cell)  gap (eV)
100/011/002  uddu      -3.472                                 3.22
100/020/001  uudd      -2.934                                 3.25
100/010/002  uddu      -2.549                                 3.26
210/020/001  uuuudddd  -0.268                                 3.29
201/010/002  uuuddudd  -0.132                                 3.29
210/020/001  uuuddudd  -0.059                                 3.31
201/010/002  ududdudu  0.019                                  3.26
100/010/001  ud        0.341                                  3.27
100/020/001  uddu      0.852                                  3.28
100/010/002  uudd      0.864                                  3.23
100/011/002  uudd      1.380                                  3.28
300/010/001  uuuddd    1.438                                  3.25
210/020/001  uuduuddd  1.468                                  3.26
101/011/003  uududd    1.619                                  3.24

The order that is called the lowest from here on, polymorph S4
uddu in 100/011/002

Heisenberg fit, E = −Σ J s·s′ over pairs of unit spins within 8.0 Å, polymorph S4: 28 orders, rms energy 3.289 meV, rms miss of an order that is left out 0.775 meV
pair   distance (Å)  pairs a cell  J (meV)         error (meV)
Ni–Ni  3.77–3.79     3             1.263           0.081
Ni–Ni  3.80–3.80     1             0.605           0.188
Ni–Ni  5.66–5.66     1             -0.244          0.171
Ni–Ni  6.53–6.53     1             -0.067          0.170
Ni–Ni  6.56–6.56     1             -0.415          0.164
Ni–Ni  6.61–6.61     1             -0.336          0.158
Ni–Ni  6.99–6.99     1             -0.242          0.149
Ni–Ni  7.42–7.42     1             not determined
Ni–Ni  7.55–7.55     2             -0.281          0.073
Ni–Ni  7.64–7.64     2             -0.114          0.066
Ni–Ni  7.81–7.81     2             -0.114          0.069
Ni–Ni  7.88–7.88     1             not determined




Classical Monte Carlo on the fitted couplings, without anisotropy, polymorph S4. Those that aren't determined keep the damped fit's own values. The order parameter m is the root of the spins' share in their strongest wavevector, and the other columns are the largest cell's. χ is from the net moment's mean square with nothing subtracted, so in a cell with a net moment it grows with the cell
T (K)  m, 480 spins  m, 1344 spins  m, 3520 spins  C (k_B a spin)  χ (μB/T a spin)  net moment / saturation  wavevector
3.18   0.886         0.878          0.866          1.09            0.0374           0.007                    0 0.5 0.5
4.22   0.845         0.839          0.822          1.45            0.0365           0.008                    0 0.5 0.5
5.21   0.808         0.788          0.782          0.98            0.0337           0.008                    0 0.5 0.5
6.92   0.727         0.708          0.689          1.30            0.0379           0.010                    0 0.5 0.5
9.18   0.581         0.544          0.530          1.50            0.0365           0.011                    0 0.5 0.5
11.3   0.334         0.243          0.171          1.57            0.0462           0.014                    0.045 0.5 0.5
15.1   0.203         0.136          0.093          0.68            0.0457           0.016                    0.045 0.5 0.5
20     0.172         0.111          0.073          0.43            0.0317           0.016                    0.045 0.5 0.5
24.7   0.158         0.103          0.067          0.26            0.0267           0.016                    0 0.5 0.375

Peaks in that Monte Carlo, polymorph S4
spins  peak of m's variance (K)  maximum of smoothed C (K)  its height (k_B a spin)
480    10.84                     10.6                       1.81
1344   10.45                     10                         1.87
3520   10.01                     10                         1.87
peak of m's variance for 8 sets of couplings drawn from the fit's errors, each cooled through half as many temperatures, 480 spins (K): 4.75, 11.73, 10.4, 10.65, 7.49, 13.13, 2.15, 12.32
their standard deviation (K): 3.92
m at the lowest temperature (0.542 K), from the smallest cell to the largest: 0.981, 0.980, 0.978
the largest cell's strongest wavevector at the 45 temperatures below the peak: 0 0.5 0.5 at 45
its highest m there: 0.978

The lowest order after its own relaxation in r²SCAN+U+D4, polymorph S4. A supercell has its own k-mesh, so this energy doesn't compare with the primitive cell's
state         atoms  volume (Å³ an atom)  space group  E (eV)        gap (eV)  moments (μB)
lowest order  40     13.206               P-1          -72445.63426  3.223     Ni +0.01,+0.01,+1.66,-1.66,+0.01,+0.01,-1.66,+1.66



Our DFT code, the lowest of the runs with spin–orbit coupling, polymorph S4. Fully relativistic potentials give this energy a zero of its own.
  R²SCAN+U gives a shell that isn't half full too little orbital moment, in an f shell by several times, so its orbital and total
  moments here are unreliable
Magnetization: |M| = 0.0000 μB,  M = (+0.0000, +0.0000, -0.0000) μB
E sigma→0 (E₀):  -72403.212112 eV
--- Hubbard shell moments (per corrected site; Tr N in electrons; μ in μ_B) ---
  shell 0 (Ni): Tr N=8.5315  μ_S=(-0.0001, -0.0060, -0.0070)  μ_L=(+0.0026, +0.0178, -0.0387)  μ=(+0.0026, +0.0118, -0.0457)
  shell 1 (Ni): Tr N=8.5314  μ_S=(+0.0001, +0.0060, +0.0070)  μ_L=(-0.0026, -0.0178, +0.0387)  μ=(-0.0026, -0.0118, +0.0458)
  shell 2 (Ni): Tr N=8.2610  μ_S=(-0.0000, +1.2128, +1.2126)  μ_L=(+0.0000, +0.0643, +0.0578)  μ=(+0.0000, +1.2771, +1.2704)
  shell 3 (Ni): Tr N=8.2610  μ_S=(+0.0000, -1.2128, -1.2126)  μ_L=(-0.0000, -0.0643, -0.0578)  μ=(-0.0000, -1.2771, -1.2705)
  shell 4 (Ni): Tr N=8.5315  μ_S=(+0.0001, +0.0060, +0.0070)  μ_L=(-0.0026, -0.0178, +0.0387)  μ=(-0.0026, -0.0118, +0.0457)
  (the other shells' lines are left out)

Our DFT code, high-frequency dielectric tensor by linear response in HSE06, polymorph S4, and the hybrid's share of exact exchange
  3.685    0.129    0.014
  0.129    3.664   -0.432
  0.014   -0.432    3.784
3 / trace = 3 / 11.134 = 0.269
Our DFT code warned that the k-mesh looks too coarse for this response.

On the structure relaxed in r2SCAN+EpsX+D4, polymorph S4 (40 atoms, P-1, 12.923 Å³ an atom). The gaps are between the points of a coarse k-mesh, and so are upper limits
method and order                E (eV)        gap (eV)  net moment (μB)  moments (μB)
r2SCAN+EpsX+D4, lowest order    -72433.4603   5.295     0.0              Ni +0.02,+0.01,+1.65,-1.65,+0.01,+0.02,-1.65,+1.65
r2SCAN+EpsX+D4, parallel spins  -72433.45179  5.318     8.0              Ni +0.02,+0.02,+1.65,+1.65,+0.02,+0.02,+1.65,+1.65
HSE06+D4, lowest order          -72332.18549  3.362     0.0              Ni -0.00,+0.00,+1.58,-1.58,+0.00,-0.00,-1.58,+1.58 Br -0.11,+0.09,-0.09,+0.11,+0.11,-0.09,+0.09,-0.11

The lowest order's own cell after that relaxation, and its moments over 0.3 μB, polymorph S4
a =   3.7682  -0.0030  -0.0879  (Å; length 3.769)
b =  -1.0696   7.3181   9.2337  (Å; length 11.830)
c =  -0.3077  -7.5428   9.2616  (Å; length 11.948)
element  fractional position   moment (μB)
Ni       0.5172 0.2354 0.8884  +1.65
Ni       0.4837 0.7646 0.1111  -1.65
Ni       0.0177 0.7355 0.3883  -1.65
Ni       0.9841 0.2646 0.6111  +1.65

Starting structure, polymorph S1, as r²SCAN+rVV10 relaxed it
atoms  volume (Å³ an atom)
20     12.595

Our DFT code, linear response in r²SCAN+U, polymorph S1, in a first state, with U in = Ni 4.0 eV, cell repeated 2×1×1
Crystal: 40 atoms, lattice volume = 503.791 Å³
Ni (atom 12 and its equivalents): n₀ = 8.6477, χ₀ = -0.1793 eV⁻¹, χ = -0.0731 eV⁻¹, U = 8.089 eV
Ni (atom 13 and its equivalents): n₀ = 8.6476, χ₀ = -0.1792 eV⁻¹, χ = -0.0731 eV⁻¹, U = 8.085 eV
Ni (atom 14 and its equivalents): n₀ = 8.3185, χ₀ = -0.1072 eV⁻¹, χ = -0.0741 eV⁻¹, U = 4.159 eV
Ni (atom 15 and its equivalents): n₀ = 8.3186, χ₀ = -0.1072 eV⁻¹, χ = -0.0741 eV⁻¹, U = 4.161 eV

Our DFT code, linear response in r²SCAN+U, polymorph S1, in the lowest state of an earlier search, with U in = Ni 6.12 eV, cell repeated 2×1×1
Crystal: 40 atoms, lattice volume = 503.791 Å³
Ni (atom 12 and its equivalents): n₀ = 8.5721, χ₀ = -0.1557 eV⁻¹, χ = -0.0774 eV⁻¹, U = 6.484 eV
Ni (atom 13 and its equivalents): n₀ = 8.5720, χ₀ = -0.1556 eV⁻¹, χ = -0.0774 eV⁻¹, U = 6.483 eV
Ni (atom 14 and its equivalents): n₀ = 8.2575, χ₀ = -0.0809 eV⁻¹, χ = -0.0611 eV⁻¹, U = 4.013 eV
Ni (atom 15 and its equivalents): n₀ = 8.2575, χ₀ = -0.0809 eV⁻¹, χ = -0.0611 eV⁻¹, U = 4.016 eV

Our DFT code, linear response in r²SCAN+U, polymorph S1, in the lowest state of the search below, with U in = Ni 5.25 eV, cell repeated 2×1×1
Crystal: 40 atoms, lattice volume = 503.791 Å³
Ni (atom 12 and its equivalents): n₀ = 8.5989, χ₀ = -0.1651 eV⁻¹, χ = -0.0779 eV⁻¹, U = 6.781 eV
Ni (atom 13 and its equivalents): n₀ = 8.5987, χ₀ = -0.1650 eV⁻¹, χ = -0.0779 eV⁻¹, U = 6.778 eV
Ni (atom 14 and its equivalents): n₀ = 8.2820, χ₀ = -0.0911 eV⁻¹, χ = -0.0665 eV⁻¹, U = 4.073 eV
Ni (atom 15 and its equivalents): n₀ = 8.2821, χ₀ = -0.0912 eV⁻¹, χ = -0.0665 eV⁻¹, U = 4.074 eV

U by element, polymorph S1. The U used comes from the state before the last search, as the mean over that element's sites, and the last column is how far it moves when recalculated in that search's lowest state
element  U used (eV)  from             change (eV)
Ni       5.25         linear response  0.18

Occupation-matrix control in r²SCAN+U, polymorph S1, Ni with 8 electrons: 12 of 12 starts converged (the shell has 10 high-spin fillings), and the lowest 10 are listed. Heights are counted from the state that the search began with, which lies below them all
start                               above lowest (eV an ion)  gap (eV)  moments (μB)
↑ z2 xz yz x2-y2 xy, ↓ z2 xz yz     0.1065                    1.59      Ni |m| 0.02 to 1.64
↑ z2 xz yz x2-y2 xy, ↓ z2 xz xy     0.2130                    0.93      Ni |m| 1.56 to 1.64 Br |m| 0.08 to 0.11
↑ z2 xz yz x2-y2 xy, ↓ xz x2-y2 xy  0.2130                    0.93      Ni |m| 1.56 to 1.64 Br |m| 0.08 to 0.11
↑ z2 xz yz x2-y2 xy, ↓ xz yz x2-y2  0.2130                    0.93      Ni |m| 1.56 to 1.64 Br |m| 0.08 to 0.11
↑ z2 xz yz x2-y2 xy, ↓ z2 xz x2-y2  0.2130                    0.93      Ni |m| 1.56 to 1.64 Br |m| 0.08 to 0.11
↑ z2 xz yz x2-y2 xy, ↓ z2 x2-y2 xy  0.2130                    0.93      Ni |m| 1.56 to 1.64 Br |m| 0.08 to 0.11
↑ z2 xz yz x2-y2 xy, ↓ z2 yz x2-y2  0.2130                    0.93      Ni |m| 1.56 to 1.64 Br |m| 0.08 to 0.11
↑ z2 xz yz x2-y2 xy, ↓ yz x2-y2 xy  0.2131                    0.92      Ni |m| 1.56 to 1.64 Br |m| 0.08 to 0.11
↑ z2 xz yz x2-y2 xy, ↓ xz yz xy     0.2132                    0.93      Ni |m| 1.56 to 1.64 Br |m| 0.08 to 0.11
↑ z2 xz yz x2-y2 xy, ↓ z2 yz xy     0.2577                    1.61      Ni |m| 1.58 to 1.64 Br |m| 0.08 to 0.11

Our DFT code, U-ramping in r²SCAN+U, polymorph S1 (some columns)
ramp step   1: up U = 0.0000 eV  F+E_penalty+E_count = -36226.69190151 eV  (n_scf = 27, accepted)
ramp step   2: up U = 0.2500 eV  F+E_penalty+E_count = -36226.40622303 eV  (n_scf = 15, accepted)
ramp step   3: up U = 0.5000 eV  F+E_penalty+E_count = -36226.12444843 eV  (n_scf = 15, accepted)
ramp step   4: up U = 1.0000 eV  F+E_penalty+E_count = -36225.57200436 eV  (n_scf = 18, accepted)
ramp step   5: up U = 1.5000 eV  F+E_penalty+E_count = -36225.03354125 eV  (n_scf = 20, accepted)
ramp step   6: up U = 2.2500 eV  F+E_penalty+E_count = -36224.25039752 eV  (n_scf = 26, accepted)
ramp step   7: up U = 3.0000 eV  F+E_penalty+E_count = -36223.49516574 eV  (n_scf = 33, accepted)
ramp step   8: up U = 3.7500 eV  F+E_penalty+E_count = -36222.76560896 eV  (n_scf = 61, accepted)
ramp step   9: up U = 4.5000 eV  F+E_penalty+E_count = -36222.06185143 eV  (n_scf = 47, accepted)
ramp step  10: up U = 5.2500 eV  F+E_penalty+E_count = — eV  (n_scf = 90, rejected: unconverged)
ramp step  11: up U = 4.8750 eV  F+E_penalty+E_count = -36221.71913851 eV  (n_scf = 57, accepted)
ramp step  12: up U = 5.2500 eV  F+E_penalty+E_count = -36221.38244398 eV  (n_scf = 86, accepted)

The routes to the ground state at that U, polymorph S1. Each is named for its start, which the run is free to leave. The fillings tried have the nominal charge's count of electrons, or one within an electron of it. Where none of them beat the state that the search began with, an element's lowest filling is that state's
route                          E (eV)        gap (eV)  moments (μB)
lowest of all                  -36221.41207  3.351     Ni +0.00,+0.00,+1.64,+1.64
each element's lowest filling  -36221.40679  3.307     Ni +0.01,+0.00,+1.64,+1.64
Our code's search              -36221.41207  3.351     Ni +0.00,+0.00,+1.64,+1.64
U-ramping                      -36221.38244  3.306     Ni +0.01,+0.01,+1.64,+1.64

Unlike fillings after relaxation of the cell and atoms in r²SCAN+U+D4, polymorph S1. The spin orders are calculated on filling 1
state      atoms  volume (Å³ an atom)  space group  E (eV)        gap (eV)  moments (μB)
filling 1  20     13.143               C2           -36222.93334  3.306     Ni -0.01,-0.01,+1.66,+1.66
filling 2  20     13.101               P1           -36223.45804  3.016     Ni +1.68,+0.00,+1.67,+1.66

The same in HSE06+D4, polymorph S1
state      E (eV)        gap (eV)  moments (μB)
filling 2  -36165.91857  3.184     Ni +1.62,+0.00,+1.60,+1.60 Br +0.11,+0.14,+0.09,+0.11
filling 1  -36165.95749  3.505     Ni -0.01,-0.01,+1.60,+1.60 Br +0.11,+0.09,+0.09,+0.11

The primitive cell to which the supercells and wavevectors below refer, and its spins, polymorph S1
a =  -0.0001  -3.7745  -0.0006  (Å; length 3.775)
b =  -7.2958   1.8872   0.0878  (Å; length 7.536)
c =  -0.1115   1.8857  -9.5436  (Å; length 9.729)
element  fractional position   moment (μB)
Ni       0.7706 0.1466 0.3704  +1.66
Ni       0.2529 0.8525 0.6300  +1.66

Collinear spin orders in r²SCAN+U, polymorph S1: the lowest 14 of 16, each against parallel spins in its own supercell (rows of the matrix on the primitive cell)
supercell    spins   above parallel (meV a primitive cell)  gap (eV)
100/011/002  uddu    -4.078                                 3.30
100/020/001  uddu    -3.441                                 3.27
100/010/002  uudd    -3.085                                 3.27
100/010/001  ud      -0.437                                 3.35
100/010/002  uddu    0.175                                  3.33
100/020/001  uudd    0.525                                  3.37
100/011/002  uudd    1.159                                  3.33
102/012/003  uuuddd  1.214                                  3.33
101/011/003  uuuddd  1.622                                  3.31
101/011/003  uuduud  3.002                                  3.33
102/012/003  uuduud  3.403                                  3.35
102/010/003  uuuddu  3.676                                  3.33
101/011/002  uddu    4.358                                  3.34
101/010/002  uddu    4.913                                  3.33

The order that is called the lowest from here on, polymorph S1
uddu in 100/011/002

Heisenberg fit, E = −Σ J s·s′ over pairs of unit spins within 8.0 Å, polymorph S1: 16 orders, rms energy 3.409 meV, rms miss of an order that is left out 1.344 meV
pair   distance (Å)  pairs a cell  J (meV)         error (meV)
Ni–Ni  3.77–3.78     4             1.111           0.135
Ni–Ni  5.71–5.71     1             -0.284          0.315
Ni–Ni  6.54–6.54     2             -0.343          0.185
Ni–Ni  6.85–6.85     2             -0.365          0.153
Ni–Ni  7.38–7.39     1             not determined
Ni–Ni  7.54–7.55     6             -0.137          0.076

Our DFT code, HSE06, polymorph S1, the lowest order, run in supercell 100/011/002
Crystal: 40 atoms, lattice volume = 525.720 Å³
Magnetization: 0.0000 μB (128.0000 up, 128.0000 down)
Absolute magnetization: 10.3968 μB (∫|ρ↑−ρ↓|, with the PAW one-centre terms)
E sigma→0 (E₀):  -72326.250180 eV

Our DFT code, HSE06, polymorph S1, a rival (ud in 100/010/001), run in supercell 100/011/002
Crystal: 40 atoms, lattice volume = 525.720 Å³
Magnetization: 0.0000 μB (128.0000 up, 128.0000 down)
Absolute magnetization: 10.2521 μB (∫|ρ↑−ρ↓|, with the PAW one-centre terms)
E sigma→0 (E₀):  -72326.239006 eV

That rival above the lowest order, polymorph S1. It is the closest among the orders that fit one supercell with the lowest, kept their moments before the hybrid and differ from it in the fitted pairs' alignments. The hybrid's difference is rounded to a hundredth of a meV
functional  meV a primitive cell
r²SCAN+U    3.641
HSE06       5.590
other orders that lie below that rival in r²SCAN+U and weren't run in HSE06: 2, the nearest within 0.637 meV of the lowest

Classical Monte Carlo on the fitted couplings, without anisotropy, polymorph S1. Those that aren't determined keep the damped fit's own values. The order parameter m is the root of the spins' share in their strongest wavevector, and the other columns are the largest cell's. χ is from the net moment's mean square with nothing subtracted, so in a cell with a net moment it grows with the cell
T (K)  m, 480 spins  m, 1536 spins  m, 3520 spins  C (k_B a spin)  χ (μB/T a spin)  net moment / saturation  wavevector
3.45   0.885         0.879          0.875          0.82            0.0327           0.007                    0 0.5 0.5
4.58   0.841         0.834          0.831          1.07            0.032            0.007                    0 0.5 0.5
5.67   0.807         0.790          0.784          0.99            0.0345           0.009                    0 0.5 0.5
7.52   0.714         0.702          0.695          1.22            0.0319           0.010                    0 0.5 0.5
9.98   0.558         0.529          0.519          1.65            0.0389           0.012                    0 0.5 0.5
12.3   0.333         0.220          0.163          1.55            0.0428           0.014                    0 0.5 0.375
16.4   0.205         0.128          0.092          0.63            0.0386           0.016                    0 0.5 0.375
20.2   0.175         0.110          0.076          0.41            0.0319           0.016                    0 0.4 0.75
26.9   0.157         0.096          0.067          0.25            0.0277           0.017                    0.045 0.5 0.375
